# Tests for magnetic moments: KTl2Zn12Ag6Au3F36

The nominal charges in KTl2Zn12Ag6Au3F36 are K +1, Tl +1, Zn +2, Ag +1, Au +1 and F -1.

Our DFT code, spin-polarised r²SCAN, polymorph F1 (state F1-1), seeded moments: parallel (some lines and columns)
Crystal: 60 atoms, lattice volume = 795.786 Å³
Starting moments: Σ|m| = 60 μB on 60 of 60 sites
SCF iter   1: F=-178443.591599 eV  dr2=3.08e2  M=4.048 μB ∫|m|=10.881 μB
SCF iter   2: F=-178596.323833 eV  dr2=9.66e1  M=0.991 μB ∫|m|=6.689 μB
SCF iter  12: F=-178652.630043 eV  dr2=1.09e-2  M=0.000 μB ∫|m|=0.244 μB
SCF iter  23: F=-178652.637470 eV  dr2=1.51e-9  M=0.000 μB ∫|m|=0.000 μB
SCF converged after 23 iterations
Magnetization: 0.0000 μB (301.0000 up, 301.0000 down)
Absolute magnetization: 0.0000 μB (∫|ρ↑−ρ↓|, with the PAW one-centre terms)
E sigma→0 (E₀):  -178652.637470 eV

Our DFT code, spin-polarised r²SCAN, polymorph F1 (state F1-1), seeded moments: opposed 1 (some lines and columns)
Crystal: 60 atoms, lattice volume = 795.786 Å³
Starting moments: Σ|m| = 60 μB on 60 of 60 sites
SCF iter   1: F=-178449.581579 eV  dr2=3.01e2  M=-1.501 μB ∫|m|=11.268 μB
SCF iter   2: F=-178597.000252 eV  dr2=9.48e1  M=-0.302 μB ∫|m|=7.575 μB
SCF iter  11: F=-178652.633863 eV  dr2=6.20e-3  M=0.000 μB ∫|m|=0.036 μB
SCF iter  20: F=-178652.637470 eV  dr2=3.15e-9  M=0.000 μB ∫|m|=0.000 μB
SCF converged after 20 iterations
Magnetization: 0.0000 μB (301.0000 up, 301.0000 down)
Absolute magnetization: 0.0000 μB (∫|ρ↑−ρ↓|, with the PAW one-centre terms)
E sigma→0 (E₀):  -178652.637470 eV

Our DFT code, spin-polarised r²SCAN, polymorph F1 (state F1-1), seeded moments: opposed 2 (some lines and columns)
Crystal: 60 atoms, lattice volume = 795.786 Å³
Starting moments: Σ|m| = 60 μB on 60 of 60 sites
SCF iter   1: F=-178446.933981 eV  dr2=3.03e2  M=0.095 μB ∫|m|=11.056 μB
SCF iter   2: F=-178594.615231 eV  dr2=9.88e1  M=0.092 μB ∫|m|=7.436 μB
SCF iter  11: F=-178652.633308 eV  dr2=7.02e-3  M=0.000 μB ∫|m|=0.075 μB
SCF iter  20: F=-178652.637470 eV  dr2=4.77e-9  M=0.000 μB ∫|m|=0.000 μB
SCF converged after 20 iterations
Magnetization: 0.0000 μB (301.0000 up, 301.0000 down)
Absolute magnetization: 0.0001 μB (∫|ρ↑−ρ↓|, with the PAW one-centre terms)
E sigma→0 (E₀):  -178652.637470 eV

Our DFT code, spin-polarised r²SCAN, polymorph F2 (state F2-1), seeded moments: parallel (some lines and columns)
Crystal: 60 atoms, lattice volume = 759.360 Å³
Starting moments: Σ|m| = 60 μB on 60 of 60 sites
SCF iter   1: F=-178514.045781 eV  dr2=2.26e2  M=0.058 μB ∫|m|=9.206 μB
SCF iter   2: F=-178624.764257 eV  dr2=5.49e1  M=0.000 μB ∫|m|=6.382 μB
SCF iter  10: F=-178651.810528 eV  dr2=2.41e-4  M=0.000 μB ∫|m|=0.252 μB
SCF iter  19: F=-178651.811954 eV  dr2=3.08e-10  M=0.000 μB ∫|m|=0.000 μB
SCF converged after 19 iterations
Magnetization: 0.0000 μB (301.0000 up, 301.0000 down)
Absolute magnetization: 0.0000 μB (∫|ρ↑−ρ↓|, with the PAW one-centre terms)
E sigma→0 (E₀):  -178651.811954 eV

Our DFT code, spin-polarised r²SCAN, polymorph F2 (state F2-1), seeded moments: opposed 1 (some lines and columns)
Crystal: 60 atoms, lattice volume = 759.360 Å³
Starting moments: Σ|m| = 60 μB on 60 of 60 sites
SCF iter   1: F=-178509.464606 eV  dr2=2.30e2  M=0.000 μB ∫|m|=10.061 μB
SCF iter   2: F=-178624.060608 eV  dr2=5.47e1  M=0.000 μB ∫|m|=7.070 μB
SCF iter  10: F=-178651.810172 eV  dr2=2.90e-4  M=0.000 μB ∫|m|=0.253 μB
SCF iter  19: F=-178651.811954 eV  dr2=2.89e-10  M=0.000 μB ∫|m|=0.000 μB
SCF converged after 19 iterations
Magnetization: 0.0000 μB (301.0000 up, 301.0000 down)
Absolute magnetization: 0.0001 μB (∫|ρ↑−ρ↓|, with the PAW one-centre terms)
E sigma→0 (E₀):  -178651.811954 eV

Our DFT code, spin-polarised r²SCAN, polymorph F2 (state F2-1), seeded moments: opposed 2 (some lines and columns)
Crystal: 60 atoms, lattice volume = 759.360 Å³
Starting moments: Σ|m| = 60 μB on 60 of 60 sites
SCF iter   1: F=-178509.860377 eV  dr2=2.29e2  M=0.000 μB ∫|m|=9.898 μB
SCF iter   2: F=-178624.142088 eV  dr2=5.47e1  M=0.000 μB ∫|m|=6.937 μB
SCF iter  10: F=-178651.810174 eV  dr2=2.87e-4  M=0.000 μB ∫|m|=0.255 μB
SCF iter  19: F=-178651.811954 eV  dr2=3.48e-10  M=0.000 μB ∫|m|=0.000 μB
SCF converged after 19 iterations
Magnetization: 0.0000 μB (301.0000 up, 301.0000 down)
Absolute magnetization: 0.0001 μB (∫|ρ↑−ρ↓|, with the PAW one-centre terms)
E sigma→0 (E₀):  -178651.811954 eV

Our DFT code, spin-polarised r²SCAN, polymorph F3 (state F3-1), seeded moments: parallel (some lines and columns)
Crystal: 60 atoms, lattice volume = 791.526 Å³
Starting moments: Σ|m| = 60 μB on 60 of 60 sites
SCF iter   1: F=-178440.626988 eV  dr2=3.09e2  M=4.000 μB ∫|m|=11.145 μB
SCF iter   2: F=-178603.377781 eV  dr2=8.83e1  M=1.007 μB ∫|m|=6.980 μB
SCF iter  10: F=-178652.005184 eV  dr2=2.44e-3  M=0.000 μB ∫|m|=0.255 μB
SCF iter  19: F=-178652.007314 eV  dr2=1.63e-9  M=0.000 μB ∫|m|=0.000 μB
SCF converged after 19 iterations
Magnetization: 0.0000 μB (301.0000 up, 301.0000 down)
Absolute magnetization: 0.0000 μB (∫|ρ↑−ρ↓|, with the PAW one-centre terms)
E sigma→0 (E₀):  -178652.007314 eV

Our DFT code, spin-polarised r²SCAN, polymorph F3 (state F3-1), seeded moments: opposed 1 (some lines and columns)
Crystal: 60 atoms, lattice volume = 791.526 Å³
Starting moments: Σ|m| = 60 μB on 60 of 60 sites
SCF iter   1: F=-178447.074602 eV  dr2=3.02e2  M=-1.674 μB ∫|m|=11.775 μB
SCF iter   2: F=-178598.181121 eV  dr2=9.30e1  M=-0.110 μB ∫|m|=7.632 μB
SCF iter  11: F=-178652.002234 eV  dr2=9.86e-3  M=0.000 μB ∫|m|=0.083 μB
SCF iter  21: F=-178652.007314 eV  dr2=1.51e-9  M=0.000 μB ∫|m|=0.000 μB
SCF converged after 21 iterations
Magnetization: 0.0000 μB (301.0000 up, 301.0000 down)
Absolute magnetization: 0.0000 μB (∫|ρ↑−ρ↓|, with the PAW one-centre terms)
E sigma→0 (E₀):  -178652.007314 eV

Our DFT code, spin-polarised r²SCAN, polymorph F3 (state F3-1), seeded moments: opposed 2 (some lines and columns)
Crystal: 60 atoms, lattice volume = 791.526 Å³
Starting moments: Σ|m| = 60 μB on 60 of 60 sites
SCF iter   1: F=-178445.288444 eV  dr2=3.04e2  M=-1.585 μB ∫|m|=11.517 μB
SCF iter   2: F=-178602.649690 eV  dr2=8.59e1  M=-0.226 μB ∫|m|=7.407 μB
SCF iter  11: F=-178652.003970 eV  dr2=6.41e-3  M=0.000 μB ∫|m|=0.054 μB
SCF iter  20: F=-178652.007314 eV  dr2=2.38e-9  M=0.000 μB ∫|m|=0.000 μB
SCF converged after 20 iterations
Magnetization: 0.0000 μB (301.0000 up, 301.0000 down)
Absolute magnetization: 0.0000 μB (∫|ρ↑−ρ↓|, with the PAW one-centre terms)
E sigma→0 (E₀):  -178652.007314 eV
